# Powder patterns and thermal motion: Th4Sc2Pd2O13, polymorph S3

DFT here is VASP in r²SCAN+rVV10.

The nominal charges in Th4Sc2Pd2O13 are Th +4, Sc +3, Pd +2 and O -2.

Conventional cell of polymorph S3 at 300 K, from DFT's static cell and PET-OMat's expansion by zero-point and thermal motion together
| Space group | a (Å) | b | c | α (°) | β | γ |
| --- | --- | --- | --- | --- | --- | --- |
| P1 | 3.967 | 11.034 | 13.488 | 91.2 | 97.3 | 90.2 |

Its highest X-ray peaks from 2θ = 3.1° to 70°, simulated for a wavelength of 1.5406 Å and lines 0.12° wide, each given by the reflection that adds the most at its top, and how far PET-OMat's own cell would shift that
| h k l | d (Å) | 2θ (°) | Peak's height (highest = 100) | Shift in 2θ (°) |
| --- | --- | --- | --- | --- |
| 0 0 1 | 13.376 | 6.60 | 90 | −0.07 |
| 0 2 −3 | 3.506 | 25.39 | 40 | −0.20 |
| 0 2 3 | 3.431 | 25.95 | 44 | −0.28 |
| 1 −2 0 | 3.213 | 27.74 | 47 | −0.17 |
| 1 2 −1 | 3.191 | 27.94 | 100 | −0.21 |
| 0 4 0 | 2.758 | 32.44 | 42 | −0.20 |

Mean square displacements in S3 at 300 K, in PET-OMat (Å²)
| O | Sc | Pd | Th |
| --- | --- | --- | --- |
| 0.0069 | 0.0052 | 0.0048 | 0.0037 |

Limits and warnings
Texture, absorption, anomalous scattering and diffuse scattering are left out.
No separate long-range electric term is added to the phonons, so the splitting of longitudinal from transverse optical modes is missing at Γ and rough near it.

Potential
The potential here is PET-OMat (pet-omat-s v1.0.0), an open one that learned PBE and covers these elements. It has no spin–orbit coupling, and no bar covers that. Th is given a mass of 232.04, and the heat and damage of radioactive decay are left out.
